# Powder patterns and thermal motion: Na15TaVSbO15, polymorph S10

DFT here is VASP in r²SCAN+rVV10.

The nominal charges in Na15TaVSbO15 are Na +1, Ta +5, V +5, Sb +5 and O -2.

Conventional cell of polymorph S10 at 300 K, from DFT's static cell and the learned potential's expansion by zero-point and thermal motion together
| Space group | a (Å) | b | c | α (°) | β | γ |
| --- | --- | --- | --- | --- | --- | --- |
| Cm | 14.404 | 9.765 | 6.411 | 90.0 | 101.8 | 90.0 |

Its highest X-ray peaks from 2θ = 3.1° to 70°, simulated for a wavelength of 1.5406 Å and lines 0.12° wide, each given by the reflection that adds the most at its top, and how far the learned potential's own cell would shift that
| h k l | d (Å) | 2θ (°) | Peak's height (highest = 100) | Shift in 2θ (°) |
| --- | --- | --- | --- | --- |
| 2 0 −1 | 5.249 | 16.88 | 79 | −0.11 |
| 1 1 1 | 4.688 | 18.91 | 88 | −0.09 |
| 3 1 0 | 4.236 | 20.96 | 72 | −0.18 |
| 3 3 0 | 2.676 | 33.46 | 61 | −0.21 |
| 6 0 0 | 2.350 | 38.26 | 46 | −0.39 |
| 1 3 −2 | 2.284 | 39.43 | 100 | −0.16 |

Mean square displacements in S10 at 300 K, in the learned potential (Å²)
| O | Na | V | Sb | Ta |
| --- | --- | --- | --- | --- |
| 0.0091 | 0.0123 | 0.0063 | 0.0045 | 0.0049 |

Limits and warnings
Texture, absorption, anomalous scattering and diffuse scattering are left out.
For Na in S10 49% of the rms force isn't harmonic at 600 K, so that element's motion is rough from there.
No separate long-range electric term is added to the phonons, so the splitting of longitudinal from transverse optical modes is missing at Γ and rough near it.
